# Self-consistent phonons for S24: Zn4HI7

Its self-consistent runs, the preliminary ones and those for corrections included. Energies and band edges depend on the cutoff and k-points, and different programs and functionals share no zero. A gap that is reported also takes in k-points off these meshes
| Program | Functional | Cutoff (eV) | Cell | Å³/atom | k-points | Energy (eV) | Band edges on its mesh (eV) | Pressure (GPa) | Largest force (eV/Å) |
| --- | --- | --- | --- | --- | --- | --- | --- | --- | --- |
| Our DFT code | r2scan+rvv10 | 500 | Zn8H2I14 | 35.831 | 7 | −132004.96786 | 3.2025 6.6894 | −0.130 | 0.0225 |
| Our DFT code | r2scan+rvv10 | 500 | Zn8H2I14 | 35.595 | 7 | −132004.97118 | 3.2829 6.7879 | 0.000 | 0.0004 |
| Our DFT code | r2scan+rvv10 | 500 | Zn8H2I14 | 35.595 | 18 | −132004.97297 | 3.2828 6.7879 | −0.001 | 0.0009 |
| Our DFT code | r2scan+rvv10 | 500 | Zn8H2I14 | 35.595 | 4 | −132004.97327 | 3.1994 6.9821 | −0.002 | 0.0011 |
| Our DFT code | r2scan+rvv10 | 500 | Zn16H4I28 | 37.071 | 2 | −264007.35329 | 2.8703 6.2595 | −0.238 | 1.4899 |
| Our DFT code | r2scan+rvv10 | 500 | Zn16H4I28 | 37.071 | 2 | −264007.95090 | 2.7904 6.3652 | −0.160 | 1.3218 |
| Our DFT code | r2scan+rvv10 | 500 | Zn16H4I28 | 37.071 | 2 | −264007.45896 | 2.8618 6.2466 | −0.440 | 2.5586 |
| Our DFT code | r2scan+rvv10 | 500 | Zn16H4I28 | 37.071 | 2 | −264007.90781 | 2.7991 6.3965 | 0.137 | 1.2246 |
| Our DFT code | r2scan+rvv10 | 500 | Zn16H4I28 | 37.071 | 2 | −264007.11255 | 2.9396 6.3023 | −0.108 | 3.0795 |
| Our DFT code | r2scan+rvv10 | 500 | Zn16H4I28 | 37.071 | 2 | −264007.47888 | 2.8596 6.4176 | 0.075 | 2.7083 |
| Our DFT code | r2scan+rvv10 | 500 | Zn16H4I28 | 37.071 | 2 | −264006.80454 | 2.8838 6.2775 | 0.088 | 3.6943 |
| Our DFT code | r2scan+rvv10 | 500 | Zn16H4I28 | 37.071 | 2 | −264007.79807 | 2.8935 6.3241 | −0.598 | 1.1289 |
| Our DFT code | r2scan+rvv10 | 500 | Zn16H4I28 | 37.071 | 2 | −264008.01364 | 2.8118 6.4472 | 0.047 | 1.2809 |
| Our DFT code | r2scan+rvv10 | 500 | Zn16H4I28 | 37.071 | 2 | −264007.89459 | 2.8186 6.2808 | −0.330 | 2.1300 |
| Our DFT code | r2scan+rvv10 | 500 | Zn16H4I28 | 37.071 | 2 | −264007.88624 | 2.8176 6.1901 | −0.738 | 1.0197 |
| Our DFT code | r2scan+rvv10 | 500 | Zn16H4I28 | 37.071 | 2 | −264006.91807 | 2.8619 6.3146 | −0.012 | 3.4819 |
| Our DFT code | r2scan+rvv10 | 500 | Zn16H4I28 | 37.071 | 2 | −264007.58908 | 2.9407 6.3253 | −0.437 | 1.3421 |
| Our DFT code | r2scan+rvv10 | 500 | Zn16H4I28 | 37.071 | 2 | −264007.31782 | 2.8310 6.4274 | −0.139 | 2.9122 |
